# A search for the first reaction for F1-1: LuTiFeIrPt

Its self-consistent runs, the preliminary ones and those for corrections included. Energies and band edges depend on the cutoff and k-points, and different programs and functionals share no zero
| Program | Functional | Cutoff (eV) | Cell | Å³/atom | k-points | Energy (eV) | Pressure (GPa) | Largest force (eV/Å) |
| --- | --- | --- | --- | --- | --- | --- | --- | --- |
| VASP | r2scan+rvv10 (spin) | 500 | Ir2Ti2 | 14.977 | 20 | −138.75789 |  | 0.2275 |
| VASP | r2scan+rvv10 | 600 | Ir2Ti2 | 14.725 | 30 | −138.84492 | −0.158 | 0.0067 |
| VASP | r2scan+rvv10 (spin) | 500 | Ir2Ti2 | 14.725 | 74 | −138.82071 |  | 0.0606 |
| VASP | r2scan+rvv10 | 500 | Ir2Ti2 | 14.725 | 74 | −138.82072 |  | 0.0633 |
| VASP | r2scan+rvv10 | 600 | Ir2Ti2 | 14.725 | 301 | −138.85961 | 0.026 | 0.0633 |
| VASP | r2scan+rvv10 (spin) | 500 | Lu4Pt4 | 20.455 | 12 | −364.42646 |  | 0.1320 |
| VASP | r2scan+rvv10 | 600 | Lu4Pt4 | 20.461 | 16 | −364.44683 | −0.040 | 0.0064 |
| VASP | r2scan+rvv10 (spin) | 500 | Lu4Pt4 | 20.461 | 36 | −364.39894 |  | 0.0574 |
| VASP | r2scan+rvv10 | 500 | Lu4Pt4 | 20.461 | 36 | −364.39892 |  | 0.0581 |
| VASP | r2scan+rvv10 | 600 | Lu4Pt4 | 20.461 | 63 | −364.41392 | 0.172 | 0.0624 |
| VASP | r2scan+rvv10 | 600 | Lu4Pt4 | 20.496 | 63 | −364.42928 | 0.058 | 0.0204 |
| VASP | r2scan+rvv10 (spin) | 500 | Mg4O8 | 9.434 | 8 | −85.56784 |  | 0.1088 |
| VASP | r2scan+rvv10 | 600 | Mg4O8 | 9.289 | 6 | −85.58660 | 0.085 | 0.0065 |
| VASP | r2scan+rvv10 | 600 | Mg4O8 | 9.289 | 22 | −85.58614 | 0.089 | 0.0067 |
| VASP | r2scan+rvv10 (spin) | 500 | Mg1O1 | 9.263 | 16 | −15.89598 |  | 0.0000 |
| VASP | r2scan+rvv10 | 600 | Mg1O1 | 9.173 | 16 | −15.89379 | 0.041 | 0.0000 |
| VASP | r2scan+rvv10 | 600 | Mg1O1 | 9.173 | 47 | −15.89402 | 0.042 | 0.0000 |
| VASP | r2scan+rvv10 (spin) | 500 | Mg12O12 | 9.341 | 7 | −189.66485 |  | 0.0317 |
| VASP | r2scan+rvv10 | 600 | Mg12O12 | 9.227 | 6 | −189.64492 | 0.024 | 0.0032 |
| VASP | r2scan+rvv10 | 600 | Mg12O12 | 9.227 | 14 | −189.64770 | 0.016 | 0.0028 |
| VASP | r2scan+rvv10 (spin) | 500 | Mg8O8 | 9.372 | 8 | −126.07959 |  | 0.0653 |
| VASP | r2scan+rvv10 | 600 | Mg8O8 | 9.251 | 8 | −126.07333 | 0.035 | 0.0068 |
| VASP | r2scan+rvv10 | 600 | Mg8O8 | 9.251 | 21 | −126.07379 | 0.041 | 0.0067 |
| VASP | r2scan+rvv10 (spin) | 500 | Lu16O24 | 13.857 | 3 | −891.04934 |  | 0.0660 |
| VASP | r2scan+rvv10 | 600 | Lu16O24 | 13.928 | 3 | −891.07585 | −0.077 | 0.0140 |
| VASP | r2scan+rvv10 | 600 | Lu16O24 | 13.928 | 7 | −891.07770 | 0.043 | 0.0144 |
| VASP | r2scan+rvv10 (spin) | 500 | Ti2Fe1Ir1 | 14.140 | 10 | −100.23567 |  | 0.0000 |
| VASP | r2scan+rvv10 (spin) | 600 | Ti2Fe1Ir1 | 14.071 | 10 | −100.33205 | 0.053 | 0.0000 |
| VASP | r2scan+rvv10 | 500 | Ti2Fe1Ir1 | 14.071 | 22 | −99.78969 |  | 0.0000 |
| VASP | r2scan+rvv10 (spin) | 500 | Ti2Fe1Ir1 | 14.071 | 22 | −100.23716 |  | 0.0000 |
| VASP | r2scan+rvv10 (spin) | 500 | Ti2Fe1Ir1 | 14.071 | 22 | −100.23715 |  | 0.0000 |
| VASP | r2scan+rvv10 (spin) | 500 | Ti4Fe2Ir2 | 14.071 | 32 | −200.40569 |  | 0.0000 |
| VASP | r2scan+rvv10 (spin) | 500 | Ti4Fe2Ir2 | 14.071 | 35 | −200.14870 |  | 0.0238 |
| VASP | r2scan+rvv10 (spin) | 500 | Ti2Fe1Ir1 | 14.071 | 29 | −100.24618 |  | 0.0000 |
| VASP | r2scan+rvv10 (spin) | 500 | Ti2Fe1Ir1 | 16.058 | 20 | −99.72499 |  | 0.0000 |
| VASP | r2scan+rvv10 (spin) | 500 | Ti4Fe2Ir2 | 16.058 | 32 | −199.22122 |  | 0.0000 |
| VASP | r2scan+rvv10 (spin) | 500 | Ti2Fe1Ir1 | 16.058 | 22 | −99.71516 |  | 0.0000 |
| VASP | r2scan+rvv10 (spin) | 600 | Ti2Fe1Ir1 | 14.071 | 73 | −100.34158 | 0.437 | 0.0000 |
| VASP | r2scan+rvv10 (spin) | 500 | Mg1Ti1Ir2 | 14.666 | 10 | −127.51762 |  | 0.0000 |
| VASP | r2scan+rvv10 | 600 | Mg1Ti1Ir2 | 14.421 | 10 | −127.55537 | 0.212 | 0.0000 |
| VASP | r2scan+rvv10 | 600 | Mg1Ti1Ir2 | 14.421 | 29 | −127.57992 | 0.236 | 0.0000 |
| VASP | r2scan+rvv10 | 600 | Mg1Ti1Ir2 | 14.421 | 20 | −127.57694 | 0.223 | 0.0000 |
| VASP | r2scan+rvv10 (spin) | 500 | Mg1Lu1Pt2 | 17.722 | 15 | −147.82888 |  | 0.1778 |
| VASP | r2scan+rvv10 | 600 | Mg1Lu1Pt2 | 17.471 | 18 | −147.90865 | 0.103 | 0.0008 |
| VASP | r2scan+rvv10 (spin) | 500 | Mg1Lu1Pt2 | 17.471 | 50 | −147.85717 |  | 0.0565 |
| VASP | r2scan+rvv10 | 500 | Mg1Lu1Pt2 | 17.471 | 50 | −147.85717 |  | 0.0587 |
| VASP | r2scan+rvv10 | 600 | Mg1Lu1Pt2 | 17.471 | 160 | −147.87399 | 0.642 | 0.0558 |
| VASP | r2scan+rvv10 | 600 | Mg1Lu1Pt2 | 17.565 | 160 | −147.91738 | −0.025 | 0.0003 |
| VASP | r2scan+rvv10 (spin) | 500 | Lu1Mg1Pt2 | 17.873 | 8 | −147.86733 |  | 0.0000 |
| VASP | r2scan+rvv10 | 600 | Lu1Mg1Pt2 | 17.656 | 10 | −147.85046 | 0.058 | 0.0000 |
| VASP | r2scan+rvv10 (spin) | 500 | Lu1Mg1Pt2 | 17.656 | 20 | −147.83679 |  | 0.0000 |
| VASP | r2scan+rvv10 | 500 | Lu1Mg1Pt2 | 17.656 | 20 | −147.83679 |  | 0.0000 |
| VASP | r2scan+rvv10 | 600 | Lu1Mg1Pt2 | 17.656 | 72 | −147.85189 | 0.547 | 0.0000 |
| VASP | r2scan+rvv10 (spin) | 500 | Mg6Pt4 | 17.212 | 12 | −236.31675 |  | 0.0953 |
| VASP | r2scan+rvv10 | 600 | Mg6Pt4 | 17.036 | 16 | −236.39619 | 0.032 | 0.0070 |
| VASP | r2scan+rvv10 (spin) | 500 | Mg6Pt4 | 17.036 | 44 | −236.33767 |  | 0.0443 |
| VASP | r2scan+rvv10 | 500 | Mg6Pt4 | 17.036 | 44 | −236.33767 |  | 0.0446 |
| VASP | r2scan+rvv10 | 600 | Mg6Pt4 | 17.036 | 86 | −236.36940 | 0.022 | 0.0310 |
